# HSE06 under pressure for F2-1: Mg3Ga2B4O12

Its self-consistent runs, the preliminary ones and those for corrections included. Energies and band edges depend on the cutoff and k-points, and different programs and functionals share no zero. A gap that is reported also takes in k-points off these meshes
| Program | Functional | Cutoff (eV) | Cell | Å³/atom | k-points | Energy (eV) | Band edges on its mesh (eV) | Pressure (GPa) | Largest force (eV/Å) |
| --- | --- | --- | --- | --- | --- | --- | --- | --- | --- |
| Our DFT code | r2scan+rvv10 | 500 | Mg9Ga6B12O36 | 8.777 | 42 | −62475.90345 | 6.8267 11.7773 | 0.005 | 0.0003 |
| Our DFT code | r2scan+rvv10 | 500 | Mg9Ga6B12O36 | 8.865 | 42 | −62475.83694 | 6.6818 11.5558 | −1.980 | 0.0010 |
| Our DFT code | r2scan+rvv10 | 500 | Mg9Ga6B12O36 | 8.865 | 42 | −62475.83610 | 6.6838 11.5577 | −1.978 | 0.0006 |
| Our DFT code | r2scan+rvv10 | 500 | Mg9Ga6B12O36 | 8.865 | 42 | −62475.85789 | 6.7157 11.5600 | −1.318 | 0.0009 |
| Our DFT code | r2scan+rvv10 | 500 | Mg9Ga6B12O36 | 8.777 | 42 | −62475.87924 | 6.8255 11.7762 | 0.026 | 0.0002 |
| Our DFT code | r2scan+rvv10 | 500 | Mg9Ga6B12O36 | 8.777 | 42 | −62475.87983 | 6.8281 11.7754 | 0.022 | 0.0002 |
| Our DFT code | r2scan+rvv10 | 500 | Mg9Ga6B12O36 | 8.777 | 42 | −62475.85785 | 6.8286 11.7771 | 0.039 | 0.0005 |
| Our DFT code | r2scan+rvv10 | 500 | Mg9Ga6B12O36 | 8.603 | 42 | −62475.78658 | 7.0843 12.2129 | 3.532 | 0.0003 |
| Our DFT code | r2scan+rvv10 | 500 | Mg9Ga6B12O36 | 8.954 | 42 | −62475.78796 | 6.5718 11.3414 | −3.211 | 0.0004 |
| Our DFT code | hse06 | 500 | Mg9Ga6B12O36 | 8.777 | 6 | −62374.37858 | 5.9327 12.0741 |  |  |
| Our DFT code | r2scan+rvv10 | 500 | Mg9Ga6B12O36 | 8.603 | 14 | −62475.78659 | 7.0843 12.2129 |  |  |
| Our DFT code | r2scan+rvv10 | 500 | Mg9Ga6B12O36 | 8.777 | 14 | −62475.90341 | 6.8267 11.7773 |  |  |
| Our DFT code | r2scan+rvv10 | 500 | Mg9Ga6B12O36 | 8.954 | 14 | −62475.78788 | 6.5718 11.3414 |  |  |
| Our DFT code | hse06 | 500 | Mg9Ga6B12O36 | 8.603 | 6 | −62374.15458 | 6.1892 12.5351 |  |  |
| Our DFT code | hse06 | 500 | Mg9Ga6B12O36 | 8.777 | 6 | −62374.38113 | 5.9358 12.1045 |  |  |
| Our DFT code | hse06 | 500 | Mg9Ga6B12O36 | 8.954 | 6 | −62374.37753 | 5.6853 11.6716 |  |  |
